# A search for the whole electrode reaction for F1-6: Ba3Ta4Ga13

Its self-consistent runs, the preliminary ones and those for corrections included. Energies and band edges depend on the cutoff and k-points, and different programs and functionals share no zero
| Program | Functional | Cutoff (eV) | Cell | Å³/atom | k-points | Energy (eV) | Pressure (GPa) | Largest force (eV/Å) |
| --- | --- | --- | --- | --- | --- | --- | --- | --- |
| VASP | r2scan+rvv10 (spin) | 500 | Ba1Ga2 | 28.707 | 15 | −51.00411 |  | 0.0000 |
| VASP | r2scan+rvv10 | 600 | Ba1Ga2 | 28.272 | 15 | −51.02830 | 0.007 | 0.0000 |
| VASP | r2scan+rvv10 | 600 | Ba1Ga2 | 28.272 | 114 | −51.05437 | 0.222 | 0.0000 |
| VASP | r2scan+rvv10 (spin) | 500 | Ba1Ga4 | 22.231 | 12 | −73.85147 |  | 0.1850 |
| VASP | r2scan+rvv10 | 600 | Ba1Ga4 | 22.126 | 12 | −73.86930 | −0.088 | 0.0120 |
| VASP | r2scan+rvv10 | 600 | Ba1Ga4 | 22.126 | 48 | −73.90116 | −0.183 | 0.2568 |
| VASP | r2scan+rvv10 | 600 | Ba1Ga4 | 22.015 | 48 | −73.90841 | 0.014 | 0.0093 |
| VASP | r2scan+rvv10 (spin) | 500 | Ta6Ga4 | 16.496 | 11 | −351.79909 |  | 0.3472 |
| VASP | r2scan+rvv10 | 600 | Ta6Ga4 | 16.284 | 12 | −351.97831 | 0.094 | 0.0262 |
| VASP | r2scan+rvv10 (spin) | 500 | Ta6Ga4 | 16.284 | 27 | −351.90758 |  | 0.0653 |
| VASP | r2scan+rvv10 | 500 | Ta6Ga4 | 16.284 | 27 | −351.90759 |  | 0.0655 |
| VASP | r2scan+rvv10 | 600 | Ta6Ga4 | 16.284 | 42 | −351.94424 | 0.159 | 0.0367 |
| VASP | r2scan+rvv10 (spin) | 500 | Li4Ga2 | 15.294 | 16 | −40.03833 |  | 0.0883 |
| VASP | r2scan+rvv10 | 600 | Li4Ga2 | 15.144 | 24 | −40.16641 | 0.007 | 0.0236 |
| VASP | r2scan+rvv10 | 600 | Li4Ga2 | 15.144 | 92 | −40.10971 | 0.038 | 0.0503 |
| VASP | r2scan+rvv10 (spin) | 500 | Ba2Ga2Li2 | 28.680 | 8 | −86.89513 |  | 0.1681 |
| VASP | r2scan+rvv10 | 600 | Ba2Ga2Li2 | 28.417 | 8 | −86.91421 | −0.000 | 0.0170 |
| VASP | r2scan+rvv10 | 600 | Ba2Ga2Li2 | 28.417 | 20 | −86.94703 | 0.059 | 0.0439 |
| VASP | r2scan+rvv10 | 600 | Ba2Ga2Li2 | 28.417 | 34 | −86.94929 | 0.016 | 0.0623 |
| VASP | r2scan+rvv10 (spin) | 500 | Li9Ga4 | 15.562 | 9 | −84.06230 |  | 0.0524 |
| VASP | r2scan+rvv10 (spin) | 600 | Li9Ga4 | 15.447 | 16 | −84.23780 | 0.024 | 0.0144 |
| VASP | r2scan+rvv10 | 600 | Li9Ga4 | 15.447 | 70 | −84.27012 | −0.066 | 0.0767 |
| VASP | r2scan+rvv10 (spin) | 500 | Ga2Ta4 | 16.708 | 9 | −226.62546 |  | 0.1808 |
| VASP | r2scan+rvv10 | 600 | Ga2Ta4 | 16.628 | 17 | −226.72905 | −0.057 | 0.0073 |
| VASP | r2scan+rvv10 (spin) | 500 | Ga2Ta4 | 16.628 | 36 | −226.70309 |  | 0.0515 |
| VASP | r2scan+rvv10 | 500 | Ga2Ta4 | 16.628 | 36 | −226.70309 |  | 0.0505 |
| VASP | r2scan+rvv10 | 600 | Ga2Ta4 | 16.628 | 59 | −226.72303 | −0.163 | 0.0634 |
